# The study of self-trapping for F1-1: Th4Sc2Pd2O13

Its other runs
| Program | Run | Functional | Cutoff or basis | Atoms | k-mesh | Energy (eV) | Levels round the gap (eV) |
| --- | --- | --- | --- | --- | --- | --- | --- |
| VASP | supercell | pbesol | 300 eV | 84 | one point | −763.97969 | 5.408 5.447 7.586 7.606 |
| VASP | supercell | r2scan+rvv10 | 420 eV | 84 | one point | −2026.44392 | 5.001 5.038 7.536 7.560 |
| VASP | supercell distorted for a carrier | pbesol | 300 eV | 84 | one point | −763.70766 | 5.674 5.880 7.532 7.586 |
| VASP | supercell distorted for a carrier | pbesol | 300 eV | 84 | one point | −763.71028 | 5.659 5.875 7.543 7.594 |
| VASP | supercell distorted for a carrier | pbesol | 300 eV | 84 | one point | −763.69248 | 5.677 5.894 7.536 7.585 |
| VASP | supercell distorted for a carrier | pbesol | 300 eV | 84 | one point | −763.69471 | 5.670 5.889 7.535 7.587 |
| VASP | supercell distorted for a carrier | pbesol | 300 eV | 84 | one point | −763.70067 | 5.670 5.885 7.537 7.584 |
| VASP | supercell distorted for a carrier | pbesol | 300 eV | 84 | one point | −763.69059 | 5.691 5.894 7.540 7.592 |
| VASP | supercell distorted for a carrier | pbesol | 300 eV | 84 | one point | −763.70873 | 5.673 5.887 7.508 7.588 |
| VASP | supercell distorted for a carrier | r2scan+rvv10 | 420 eV | 84 | one point | −2026.11375 | 5.349 5.574 7.452 7.541 |
| VASP | supercell | pbesol | 300 eV | 84 | one point | −763.97921 | 5.407 5.446 7.584 7.604 |
| VASP | supercell distorted for a carrier | pbesol | 300 eV | 84 | one point | −763.76952 | 5.728 5.780 7.528 7.585 |
| VASP | supercell distorted for a carrier | pbesol | 300 eV | 84 | one point | −763.84717 | 5.585 5.636 7.535 7.584 |
| VASP | supercell distorted for a carrier | pbesol | 300 eV | 84 | one point | −763.76064 | 5.686 5.804 7.512 7.591 |
| VASP | supercell distorted for a carrier | pbesol | 300 eV | 84 | one point | −763.86821 | 5.553 5.620 7.548 7.593 |
| VASP | supercell distorted for a carrier | r2scan+rvv10 | 420 eV | 84 | one point | −2026.32193 | 5.183 5.237 7.487 7.537 |
